# A search for the first reaction for S3: Sm4Au3Br11

Its self-consistent runs, the preliminary ones and those for corrections included. Energies and band edges depend on the cutoff and k-points, and different programs and functionals share no zero
| Program | Functional | Cutoff (eV) | Cell | Å³/atom | k-points | Energy (eV) | Pressure (GPa) | Largest force (eV/Å) |
| --- | --- | --- | --- | --- | --- | --- | --- | --- |
| VASP | r2scan+rvv10 (spin, 4f in the core) | 500 | Sm2Br6 | 30.246 | 10 | −154.46553 |  | 0.8828 |
| VASP | r2scan+rvv10 (4f in the core) | 600 | Sm2Br6 | 29.302 | 6 | −154.70060 | 0.059 | 0.0165 |
| VASP | r2scan+rvv10 (4f in the core) | 600 | Sm2Br6 | 29.302 | 28 | −154.70686 | 0.064 | 0.0144 |
| VASP | r2scan+rvv10 (spin) | 500 | Au4Br8 | 31.307 | 14 | −303.92674 |  | 0.1497 |
| VASP | r2scan+rvv10 | 600 | Au4Br8 | 28.677 | 14 | −304.10783 | −0.021 | 0.0076 |
| VASP | r2scan+rvv10 | 600 | Au4Br8 | 28.438 | 14 | −304.10936 | 0.019 | 0.0045 |
| VASP | r2scan+rvv10 | 600 | Au4Br8 | 28.438 | 52 | −304.10622 | 0.005 | 0.0065 |
| VASP | r2scan+rvv10 | 600 | Au4Br8 | 28.438 | 37 | −304.10600 | 0.006 | 0.0067 |
| VASP | r2scan+rvv10 (spin, 4f in the core) | 500 | Sm2Br2O2 | 22.910 | 12 | −116.02734 |  | 0.1180 |
| VASP | r2scan+rvv10 (4f in the core) | 600 | Sm2Br2O2 | 20.531 | 9 | −116.11712 | 0.161 | 0.0259 |
| VASP | r2scan+rvv10 (4f in the core) | 600 | Sm2Br2O2 | 20.578 | 9 | −116.11708 | 0.008 | 0.0010 |
| VASP | r2scan+rvv10 (4f in the core) | 600 | Sm2Br2O2 | 20.578 | 30 | −116.11820 | 0.020 | 0.0016 |
